# Thermal conductivity of the lattice: KRbNb3TlO9, polymorph S1401

The nominal charges in KRbNb3TlO9 are K +1, Rb +1, Nb +5, Tl +1 and O -2.

Thermal conductivity of the lattice of polymorph S1401, from three-phonon and isotope scattering in the learned potential (phono3py, relaxation times, with the terms between branches)
| T (K) | Mean over directions (W/(m K)) | Share from coherence between branches |
| --- | --- | --- |
| 100 | 0.407 | 53% |
| 200 | 0.541 | 71% |
| 300 | 0.613 | 79% |
| 600 | 0.682 | 88% |
| 900 | 0.705 | 92% |

At 300 K, in W/(m K)
| Mean | Error bar | Along a | Along b | Along c | Mean with 30 nm grains |
| --- | --- | --- | --- | --- | --- |
| 0.61 | ±0.06 | 0.569 | 0.595 | 0.547 | 0.607 |

Sources of the error bar of S1401, added in quadrature
| Source | Arithmetic | Change (W/(m K)) |
| --- | --- | --- |
| Mesh, carried on to an endless one | (0.613 − 0.594)/(∛(64/27) − 1) | 0.057 |
| Range of the constants | 0.590 − 0.594 | −0.004 |

Diffusivity κ/C and effusivity √(κC) of S1401, from the mean conductivity and the harmonic heat capacity
| T (K) | κ (W/(m K)) | C (MJ/(m³ K)) | Diffusivity (mm²/s) | Effusivity (W √s/(m² K)) |
| --- | --- | --- | --- | --- |
| 100 | 0.407 | 1.05 | 0.389 | 650 |
| 300 | 0.613 | 1.99 | 0.308 | 1100 |
| 600 | 0.682 | 2.34 | 0.292 | 1260 |

The modes of S1401 at 300 K, with medians weighted by the heat carried as particles
| Median frequency (THz) | Speed (km/s) | Lifetime (ps) | Mean free path (nm) |
| --- | --- | --- | --- |
| 8.9 | 1.21 | 0.59 | 0.67 |

Anharmonicity of S1401
| T (K) | Width ÷ frequency, capped at 100%, mean by heat capacity | Heat capacity in overdamped modes | Anharmonic share of the rms force |
| --- | --- | --- | --- |
| 100 | 3.1% | 0.0% | 17% |
| 300 | 6.8% | 0.0% | 28% |
| 600 | 12.5% | 0.3% | 39% |

Limits and warnings
The bar is the mean's alone, and covers the mesh and the range of the third-order constants, but those constants weren't tested against DFT for S1401. It doesn't cover the harmonic supercell's size, four-phonon scattering, the shift of frequencies with temperature or defects, which may matter more. The values along a, b and c understate the anisotropy: on the same mesh the principal values of S1401 at 300 K are 0.393, 0.462 and 0.983 W/(m K).
With the force constants interpolated between the supercell's own wave vectors, S1401 has imaginary modes down to 0.27i THz, which are left out of any sum that meets them. At q = (1/8, 0, 1/8) in the conventional cell's reciprocal axes, interpolation gives 0.27i THz, and a supercell that holds that wave vector gives 0.27 THz. So that mode is an artefact of the interpolation.
For Tl in S1401 63% of the rms force isn't harmonic at 300 K, so that element's motion is rough from there.
No separate long-range electric term is added to the phonons, so the splitting of longitudinal from transverse optical modes is missing at Γ and rough near it.
The values are for a perfect crystal, and assume that the phase survives at each temperature.

Wall time and hardware
The test of anharmonicity, the third-order constants and phono3py's three runs, in the learned potential, for S1401 (60 atoms in the cell): 1,437 s on one H100 and 20 CPU cores, both shared with up to five other calculations.






Further known sources of error: the Lorentzian lines, which overstate the terms between branches; the mesh of k-points or wave vectors.